# The defects' optical transitions: K2Rb2AgHgAs6S18, polymorph F1

The nominal charges in K2Rb2AgHgAs6S18 are K +1, Rb +1, Ag +1, Hg +1, As +5 and S -2.

Light moves an electron faster than the atoms can follow. So a defect absorbs at its level's distance from a band plus the energy by which its new charge then relaxes, and emits at that distance less the relaxation of its old one. Each of those relaxation energies needs one charge calculated with the atoms where the other charge had left them.

The supercell of 120 atoms, the settings of VASP's r²SCAN+rVV10, the formation energy and the crystal's chemical potentials are those of the native point defects. There the perfect cell's energy was −1404.0127 eV, and HSE06's band edges gave E_v = 1.100 eV and a gap of 2.36 eV.

In such a cell the atoms screen the old charge q′, and only the electrons screen the new one, q. A unit charge's images cost 0.2764 eV with the electronic permittivity (as DFT gave it for the dielectric response, with principal values of 4.78, 4.96 and 5.31) and 0.1609 eV with the static one, so the relaxed atoms hold a charge p = −q′(1 − 0.1609/0.2764). After Gake, Kumagai, Freysoldt and Oba, the correction is then the old charge's own, less 0.2764(q′ + p)², plus 0.2764(q + p)², less (q + p)C + (q − q′)C′. C is the constant by which the sudden change of potential at the far atoms differs from a point charge's, and C′ is the old charge's such constant, from its table. That point charge is put on the atom with the largest share of the orbital, if that is over a quarter, and otherwise on the defect. A transition's error bar has those two constants' scatter and the two states' change with k. Levels in the gap were taken with common defects first. The list needn't be complete, and some of its defects may be rare.

## The Hg-on-Ag antisite (0/−1)

Among the native defects, the two relaxed states gave these values.

| State | E_defect − E_perfect (eV) | Far atoms' constant (V) | E_corr (eV) | E_f against the pure elements, at E_F = 0 (eV) |
|---|---|---|---|---|
| Hg-on-Ag antisite at 0 | −27.295 | 0.000 | 0.000 | 0.71 |
| Hg-on-Ag antisite at −1 | −24.900 | −0.001 | 0.160 | 2.17 |

At charge 0, with the atoms of charge −1, VASP ended with these iterations and levels, in eV.

```
       N       E                     dE             d eps       ncg     rms          rms(c)
...
DAV:  10    -0.143083697224E+04    0.22661E+00   -0.11365E+00  1864   0.229E+00    0.544E+00
DAV:  11    -0.143081687475E+04    0.20097E-01   -0.49448E-01  1752   0.100E+00    0.174E+00
DAV:  12    -0.143081983662E+04   -0.29619E-02   -0.42639E-02  1752   0.382E-01    0.115E+00
DAV:  13    -0.143081994765E+04   -0.11103E-03   -0.99273E-03  1640   0.179E-01    0.601E-01
DAV:  14    -0.143082050735E+04   -0.55970E-03   -0.49796E-03  1888   0.115E-01    0.230E-01
DAV:  15    -0.143082069608E+04   -0.18874E-03   -0.12087E-03  1296   0.786E-02
   1 F= -.14308207E+04 E0= -.14308207E+04  d E =-.286632E-12  mag=     1.0000

  free  energy   TOTEN  =     -1430.82069608 eV
  energy  without entropy=    -1430.82069608  energy(sigma->0) =    -1430.82069608

 spin component 1
 k-point     1 :       0.2300    0.2700   -0.2500
  band No.  band energies     occupation
    374       1.1260      1.00000
    375       1.1517      1.00000
    376       1.2440      1.00000
    377       1.2995      1.00000
    378       1.3898      1.00000
    379       1.5425      1.00000
    380       3.2639      0.00000
    381       3.4269      0.00000
    382       3.4845      0.00000
    383       3.5965      0.00000
    384       3.7012      0.00000
    385       3.7248      0.00000
 spin component 2
 k-point     1 :       0.2300    0.2700   -0.2500
  band No.  band energies     occupation
    373       1.0953      1.00000
    374       1.1415      1.00000
    375       1.1587      1.00000
    376       1.2848      1.00000
    377       1.3215      1.00000
    378       1.4173      1.00000
    379       1.7782      0.00000
    380       3.2658      0.00000
    381       3.4291      0.00000
    382       3.4887      0.00000
    383       3.6043      0.00000
    384       3.7075      0.00000
```

This single point took 6 min of wall time on 16 CPU cores. Its potentials at the atoms were these, and are compared with those of the old charge's relaxed cell. Its atoms are S 1 to 72, K 73 to 80, As 81 to 104, Rb 105 to 112, Ag 113 to 115 and Hg 116 to 120.

```
       1 -92.5437       2 -92.1478       3 -93.5621       4 -93.4041       5 -91.5515
       6 -92.3575       7 -93.2308       8 -93.2879       9 -93.2528      10 -93.3893
      11 -93.4006      12 -93.4103      13 -92.6139      14 -91.8053      15 -93.4156
      16 -93.6779      17 -92.7421      18 -91.9972      19 -93.3567      20 -93.4004
      21 -93.4236      22 -92.5747      23 -93.3790      24 -92.4194      25 -91.9721
      26 -91.7575      27 -93.3353      28 -93.4159      29 -91.8920      30 -92.2884
      31 -93.3104      32 -93.0852      33 -93.3451      34 -93.2092      35 -93.2004
      36 -93.0272      37 -92.6709      38 -91.9026      39 -93.5904      40 -93.3617
      41 -92.2249      42 -92.0132      43 -93.1781      44 -93.3304      45 -93.1977
      46 -93.2024      47 -93.4397      48 -93.2645      49 -92.5864      50 -91.8686
      51 -93.4433      52 -93.6608      53 -92.6833      54 -92.0343      55 -93.1369
      56 -93.2325      57 -93.3912      58 -92.4985      59 -93.4490      60 -92.2937
      61 -91.8914      62 -91.8971      63 -93.4646      64 -93.4864      65 -91.7341
      66 -92.2520      67 -93.3559      68 -93.1308      69 -93.4493      70 -93.3051
      71 -93.3763      72 -93.2211      73 -14.8805      74 -14.9296      75 -14.5125
      76 -14.8426      77 -14.8330      78 -14.8366      79 -14.7630      80 -14.7089
      81 -58.0868      82 -58.3188      83 -57.9403      84 -58.4361      85 -58.0688
      86 -58.0068      87 -58.1819      88 -58.2511      89 -58.0839      90 -58.0020
      91 -57.9119      92 -58.2103      93 -57.9161      94 -58.0072      95 -58.0768
      96 -58.4686      97 -58.1039      98 -58.0685      99 -58.1254     100 -58.2722
     101 -58.1854     102 -58.0009     103 -57.8056     104 -58.1244     105 -15.4305
     106 -15.3296     107 -15.5124     108 -15.4126     109 -15.5930     110 -15.3310
     111 -15.4955     112 -15.4423     113 -81.5236     114 -81.8038     115 -80.9098
     116 -45.8656     117 -46.6249     118 -46.8745     119 -46.5935     120 -46.8211
```

Here p = 0.418, and C = 0.028 V with a scatter of 0.031 V, so the correction is 0.160 − 0.2764 × (−0.582)² + 0.2764 × (0.418)² − (0.418)(0.028) − (+1)(−0.001) = +0.104 eV. Charge 0 then relaxes by (−1430.8207 + (0.104)) − (−1431.3082 + (0.000)) = 0.59 eV.

At charge −1, with the atoms of charge 0, VASP ended with these iterations and levels, in eV.

```
       N       E                     dE             d eps       ncg     rms          rms(c)
...
DAV:   3    -0.142834149962E+04    0.74876E-01   -0.10498E+00   864   0.250E+00    0.325E+00
DAV:   4    -0.142829477145E+04    0.46728E-01   -0.64969E-01  1024   0.206E+00    0.183E+00
DAV:   5    -0.142830885823E+04   -0.14087E-01   -0.21115E-01   816   0.743E-01    0.901E-01
DAV:   6    -0.142830747965E+04    0.13786E-02   -0.30063E-02   976   0.336E-01    0.651E-01
DAV:   7    -0.142830761327E+04   -0.13362E-03   -0.61100E-03   832   0.120E-01    0.317E-01
DAV:   8    -0.142830775705E+04   -0.14378E-03   -0.80825E-04   512   0.636E-02
   1 F= -.14283078E+04 E0= -.14283077E+04  d E =-.222531E-04

  free  energy   TOTEN  =     -1428.30775705 eV
  energy  without entropy=    -1428.30773480  energy(sigma->0) =    -1428.30774593

 k-point     1 :       0.2300    0.2700   -0.2500
  band No.  band energies     occupation
    374       1.1745      2.00000
    375       1.2053      2.00000
    376       1.2762      2.00000
    377       1.3798      2.00000
    378       1.4570      2.00000
    379       3.0761      1.99980
    380       3.1813      0.00020
    381       3.3647      0.00000
    382       3.4325      0.00000
    383       3.5515      0.00000
    384       3.6636      0.00000
    385       3.6887      0.00000
```

This single point took 3 min of wall time on 16 CPU cores. Its potentials at the atoms were these, and are compared with those of the old charge's relaxed cell. Its atoms are S 1 to 72, K 73 to 80, As 81 to 104, Rb 105 to 112, Ag 113 to 115 and Hg 116 to 120.

```
       1 -92.6696       2 -91.6919       3 -93.6408       4 -93.3038       5 -91.4984
       6 -92.0421       7 -93.0526       8 -93.0226       9 -93.0502      10 -93.1466
      11 -93.4749      12 -93.1655      13 -92.6979      14 -91.9263      15 -93.5454
      16 -93.7315      17 -92.5951      18 -92.0315      19 -93.0675      20 -93.1501
      21 -93.4709      22 -92.5274      23 -93.5264      24 -92.1691      25 -91.9150
      26 -91.9245      27 -93.4461      28 -93.5653      29 -91.3594      30 -92.2818
      31 -93.3412      32 -93.1548      33 -93.5253      34 -93.1691      35 -93.3077
      36 -92.9854      37 -92.7173      38 -91.9916      39 -93.6802      40 -93.4605
      41 -91.9868      42 -92.1337      43 -93.2005      44 -93.3299      45 -93.2849
      46 -93.2336      47 -93.5346      48 -93.2946      49 -92.7217      50 -91.9179
      51 -93.5717      52 -93.7593      53 -92.7356      54 -92.0329      55 -93.1834
      56 -93.2681      57 -93.5090      58 -92.5725      59 -93.5611      60 -92.3623
      61 -92.0252      62 -91.9461      63 -93.3043      64 -93.5937      65 -91.8078
      66 -92.3220      67 -93.2099      68 -92.8925      69 -93.5438      70 -93.2517
      71 -93.0780      72 -93.0894      73 -14.8416      74 -14.9622      75 -14.4871
      76 -14.7606      77 -14.9763      78 -14.9638      79 -14.5776      80 -14.9390
      81 -57.7025      82 -57.9083      83 -57.8080      84 -58.5116      85 -58.1471
      86 -58.0717      87 -58.0401      88 -58.3633      89 -58.2467      90 -57.9405
      91 -57.5746      92 -58.1200      93 -58.0148      94 -58.0598      95 -58.0155
      96 -58.5353      97 -58.1582      98 -58.0219      99 -58.1738     100 -58.4067
     101 -58.2595     102 -58.0286     103 -57.8696     104 -58.2428     105 -15.5102
     106 -15.4444     107 -15.5953     108 -15.4732     109 -15.5281     110 -15.4370
     111 -15.6241     112 -15.5109     113 -81.6646     114 -81.7214     115 -80.8804
     116 -44.7396     117 -46.6471     118 -46.7329     119 -46.6806     120 -46.8752
```

Here p = 0.000, and C = −0.039 V with a scatter of 0.030 V, so the correction is 0.000 − 0.2764 × (0.000)² + 0.2764 × (−1.000)² − (−1.000)(−0.039) − (−1)(0.000) = +0.237 eV. Charge −1 then relaxes by (−1428.3077 + (0.237)) − (−1428.9128 + (0.160)) = 0.68 eV.

The level is the difference of the two formation energies, 2.17 − (0.71) = 1.46 eV above the valence band. Charge 0 is never the lowest, so it is metastable. No band shape: the two structures differ by up to 1.0 Å, by a rebuilding or a change of site, so absorption and emission needn't belong to one cycle.

| The carrier comes from or goes to the | Zero-phonon line (eV) | Absorption (eV) | Emission (eV) | Width at 300 K (eV) |
|---|---|---|---|---|
| conduction band | 2.36 − 1.46 = 0.90 | 0.90 + 0.59 = 1.50 ± 0.04 | 0.90 − 0.68 = 0.22 ± 0.04 |  |
| valence band | 1.46 | 1.46 + 0.68 = 2.14 ± 0.04 | 1.46 − 0.59 = 0.86 ± 0.04 |  |

## The Hg-on-Ag antisite (+1/0)

Among the native defects, the two relaxed states gave these values.

| State | E_defect − E_perfect (eV) | Far atoms' constant (V) | E_corr (eV) | E_f against the pure elements, at E_F = 0 (eV) |
|---|---|---|---|---|
| Hg-on-Ag antisite at +1 | −30.227 | 0.024 | 0.137 | −0.98 |
| Hg-on-Ag antisite at 0 | −27.295 | 0.000 | 0.000 | 0.71 |

At charge +1, with the atoms of charge 0, VASP ended with these iterations and levels, in eV.

```
       N       E                     dE             d eps       ncg     rms          rms(c)
...
DAV:   3    -0.143362425437E+04    0.21893E-02   -0.33500E-01   928   0.938E-01    0.224E+00
DAV:   4    -0.143363287108E+04   -0.86167E-02   -0.74084E-02   824   0.616E-01    0.688E-01
DAV:   5    -0.143363251117E+04    0.35991E-03   -0.81693E-03   840   0.218E-01    0.483E-01
DAV:   6    -0.143363259908E+04   -0.87911E-04   -0.27654E-03   840   0.707E-02    0.231E-01
DAV:   7    -0.143363287183E+04   -0.27274E-03   -0.42631E-04   448   0.413E-02    0.925E-02
DAV:   8    -0.143363295647E+04   -0.84644E-04   -0.14400E-04   440   0.236E-02
   1 F= -.14336330E+04 E0= -.14336330E+04  d E =-.217163E-18

  free  energy   TOTEN  =     -1433.63295647 eV
  energy  without entropy=    -1433.63295647  energy(sigma->0) =    -1433.63295647

 k-point     1 :       0.2300    0.2700   -0.2500
  band No.  band energies     occupation
    373       1.0972      2.00000
    374       1.1166      2.00000
    375       1.1782      2.00000
    376       1.2782      2.00000
    377       1.3300      2.00000
    378       1.4118      2.00000
    379       2.1776      0.00000
    380       3.2904      0.00000
    381       3.4562      0.00000
    382       3.5040      0.00000
    383       3.6224      0.00000
    384       3.7081      0.00000
```

This single point took 5 min of wall time on 16 CPU cores. Its potentials at the atoms were these, and are compared with those of the old charge's relaxed cell. Its atoms are S 1 to 72, K 73 to 80, As 81 to 104, Rb 105 to 112, Ag 113 to 115 and Hg 116 to 120.

```
       1 -92.5604       2 -92.8135       3 -93.5266       4 -93.5015       5 -92.2482
       6 -92.3805       7 -93.3560       8 -93.5290       9 -93.4919      10 -93.4495
      11 -93.3815      12 -93.4635      13 -92.5947      14 -91.7639      15 -93.3807
      16 -93.6399      17 -92.7360      18 -91.9405      19 -93.4068      20 -93.3874
      21 -93.3992      22 -92.5740      23 -93.3699      24 -92.5085      25 -92.0104
      26 -91.7838      27 -93.2589      28 -93.3930      29 -92.5231      30 -92.3114
      31 -93.2662      32 -93.0510      33 -93.3465      34 -93.2695      35 -93.1423
      36 -93.1450      37 -92.6120      38 -91.8298      39 -93.5272      40 -93.2703
      41 -92.0084      42 -92.0444      43 -93.1101      44 -93.2687      45 -93.1272
      46 -93.1617      47 -93.3776      48 -93.1832      49 -92.5184      50 -91.8177
      51 -93.3552      52 -93.5884      53 -92.5915      54 -91.9881      55 -93.1188
      56 -93.1728      57 -93.3342      58 -92.4476      59 -93.3520      60 -92.2395
      61 -91.8163      62 -91.8045      63 -93.5248      64 -93.3787      65 -91.6925
      66 -92.1969      67 -93.3832      68 -93.2938      69 -93.3451      70 -93.2325
      71 -93.5828      72 -93.1524      73 -14.9129      74 -14.8696      75 -14.6389
      76 -14.8966      77 -14.7499      78 -14.7686      79 -14.6532      80 -14.7002
      81 -58.3776      82 -58.4095      83 -58.1726      84 -58.3898      85 -58.0242
      86 -57.9628      87 -58.2223      88 -58.2150      89 -58.0848      90 -58.0324
      91 -58.1334      92 -58.2552      93 -57.8532      94 -57.9842      95 -58.0158
      96 -58.4157      97 -58.0590      98 -58.0487      99 -58.0541     100 -58.1802
     101 -58.0868     102 -57.9342     103 -57.7492     104 -58.0471     105 -15.4998
     106 -15.2585     107 -15.4548     108 -15.3793     109 -15.5422     110 -15.2791
     111 -15.4071     112 -15.3502     113 -81.5936     114 -81.7603     115 -80.7690
     116 -46.8050     117 -46.6031     118 -46.8654     119 -46.5236     120 -46.7350
```

Here p = 0.000, and C = 0.022 V with a scatter of 0.033 V, so the correction is 0.000 − 0.2764 × (0.000)² + 0.2764 × (1.000)² − (1.000)(0.022) − (+1)(0.000) = +0.254 eV. Charge +1 then relaxes by (−1433.6330 + (0.254)) − (−1434.2401 + (0.137)) = 0.72 eV.

At charge 0, with the atoms of charge +1, VASP ended with these iterations and levels, in eV.

```
       N       E                     dE             d eps       ncg     rms          rms(c)
...
DAV:  11    -0.143097451952E+04    0.18382E-01   -0.45221E-01  1736   0.983E-01    0.194E+00
DAV:  12    -0.143097796441E+04   -0.34449E-02   -0.37948E-02  1648   0.355E-01    0.110E+00
DAV:  13    -0.143097848809E+04   -0.52367E-03   -0.85451E-03  1808   0.163E-01    0.631E-01
DAV:  14    -0.143097936264E+04   -0.87456E-03   -0.36524E-03  1848   0.109E-01    0.245E-01
DAV:  15    -0.143097965928E+04   -0.29664E-03   -0.10484E-03  1144   0.751E-02    0.852E-02
DAV:  16    -0.143097969803E+04   -0.38758E-04   -0.46417E-04   880   0.354E-02
   1 F= -.14309797E+04 E0= -.14309787E+04  d E =-.208309E-02  mag=     1.0000

  free  energy   TOTEN  =     -1430.97969803 eV
  energy  without entropy=    -1430.97761495  energy(sigma->0) =    -1430.97865649

 spin component 1
 k-point     1 :       0.2300    0.2700   -0.2500
  band No.  band energies     occupation
    374       1.1036      1.00000
    375       1.1384      1.00000
    376       1.2239      1.00000
    377       1.2620      1.00000
    378       1.3641      1.00000
    379       3.2679      0.96698
    380       3.3199      0.03302
    381       3.4617      0.00000
    382       3.5056      0.00000
    383       3.6293      0.00000
    384       3.7244      0.00000
    385       3.7524      0.00000
 spin component 2
 k-point     1 :       0.2300    0.2700   -0.2500
  band No.  band energies     occupation
    373       1.0777      1.00000
    374       1.1089      1.00000
    375       1.1440      1.00000
    376       1.2279      1.00000
    377       1.2646      1.00000
    378       1.3693      1.00000
    379       3.3467      0.00000
    380       3.3933      0.00000
    381       3.5187      0.00000
    382       3.5514      0.00000
    383       3.6528      0.00000
    384       3.7408      0.00000
```

This single point took 12 min of wall time on 16 CPU cores. Its potentials at the atoms were these, and are compared with those of the old charge's relaxed cell. Its atoms are S 1 to 72, K 73 to 80, As 81 to 104, Rb 105 to 112, Ag 113 to 115 and Hg 116 to 120.

```
       1 -92.5920       2 -92.4144       3 -93.4968       4 -93.3929       5 -92.4029
       6 -92.1401       7 -93.2676       8 -93.4408       9 -93.3544      10 -93.2632
      11 -93.3798      12 -93.2741      13 -92.5038      14 -91.8190      15 -93.3184
      16 -93.5658      17 -92.6847      18 -91.9225      19 -93.2325      20 -93.2527
      21 -93.3567      22 -92.4648      23 -93.3866      24 -92.4537      25 -91.9300
      26 -91.8429      27 -93.3424      28 -93.3355      29 -92.4354      30 -92.2300
      31 -93.3168      32 -93.1539      33 -93.3689      34 -93.2700      35 -93.2673
      36 -93.1962      37 -92.5501      38 -91.9968      39 -93.4903      40 -93.3339
      41 -91.9913      42 -92.1615      43 -93.1892      44 -93.3529      45 -93.2212
      46 -93.2254      47 -93.3808      48 -93.2374      49 -92.5489      50 -91.8105
      51 -93.3259      52 -93.5760      53 -92.6637      54 -91.8881      55 -93.2020
      56 -93.2045      57 -93.3679      58 -92.4634      59 -93.3640      60 -92.3475
      61 -91.8984      62 -91.7946      63 -93.3860      64 -93.3347      65 -91.8261
      66 -92.2412      67 -93.3047      68 -93.2568      69 -93.3440      70 -93.2380
      71 -93.3661      72 -93.1133      73 -14.8624      74 -14.8718      75 -14.7486
      76 -14.8923      77 -14.8315      78 -14.8563      79 -14.6319      80 -14.8663
      81 -58.0983      82 -58.0817      83 -58.1852      84 -58.2976      85 -58.0397
      86 -57.9851      87 -58.1327      88 -58.0836      89 -58.1246      90 -58.0005
      91 -58.0909      92 -58.1292      93 -57.9805      94 -58.0604      95 -58.0675
      96 -58.2930      97 -58.0206      98 -57.9716      99 -58.0922     100 -58.1057
     101 -58.0869     102 -57.9811     103 -57.8867     104 -58.0936     105 -15.5567
     106 -15.2978     107 -15.4977     108 -15.3949     109 -15.5638     110 -15.2978
     111 -15.4901     112 -15.3867     113 -81.7398     114 -81.6578     115 -80.8904
     116 -46.7032     117 -46.4554     118 -46.8350     119 -46.4986     120 -46.8017
```

Here p = −0.418, and C = −0.111 V with a scatter of 0.075 V, so the correction is 0.137 − 0.2764 × (0.582)² + 0.2764 × (−0.418)² − (−0.418)(−0.111) − (−1)(0.024) = +0.069 eV. Charge 0 then relaxes by (−1430.9787 + (0.069)) − (−1431.3082 + (0.000)) = 0.40 eV. At these atoms the electron is spread widely enough to count as a band's, so the defect's own relaxation energy may be larger than this.

The level is the difference of the two formation energies, 0.71 − (−0.98) = 1.69 eV above the valence band. Charge 0 is never the lowest, so it is metastable. A carrier spread out at the other charge's atoms, so the marked energies may be only bounds, with no band shape.

| The carrier comes from or goes to the | Zero-phonon line (eV) | Absorption (eV) | Emission (eV) | Width at 300 K (eV) |
|---|---|---|---|---|
| conduction band | 2.36 − 1.69 = 0.67 | 0.67 + 0.72 = 1.39 ± 0.04 | 0.67 − 0.40 = 0.27 ± 0.04 or less |  |
| valence band | 1.69 | 1.69 + 0.40 = 2.09 ± 0.04 or more | 1.69 − 0.72 = 0.97 ± 0.04 |  |

## The Ag-on-Hg antisite (0/−1)

Among the native defects, the two relaxed states gave these values.

| State | E_defect − E_perfect (eV) | Far atoms' constant (V) | E_corr (eV) | E_f against the pure elements, at E_F = 0 (eV) |
|---|---|---|---|---|
| Ag-on-Hg antisite at 0 | 28.595 | 0.000 | 0.000 | 0.59 |
| Ag-on-Hg antisite at −1 | 30.217 | −0.024 | 0.137 | 1.24 |

At charge 0, with the atoms of charge −1, VASP ended with these iterations and levels, in eV.

```
       N       E                     dE             d eps       ncg     rms          rms(c)
...
DAV:  11    -0.137527975440E+04    0.14926E-01   -0.80465E-01  1840   0.155E+00    0.216E+00
DAV:  12    -0.137528178316E+04   -0.20288E-02   -0.78169E-02  1656   0.748E-01    0.118E+00
DAV:  13    -0.137528335744E+04   -0.15743E-02   -0.13583E-02  1784   0.246E-01    0.743E-01
DAV:  14    -0.137528431726E+04   -0.95982E-03   -0.60964E-03  1776   0.170E-01    0.251E-01
DAV:  15    -0.137528467218E+04   -0.35492E-03   -0.26038E-03  1608   0.144E-01    0.132E-01
DAV:  16    -0.137528469517E+04   -0.22983E-04   -0.55945E-04   912   0.538E-02
   1 F= -.13752847E+04 E0= -.13752847E+04  d E =-.201062E-07  mag=     1.0000

  free  energy   TOTEN  =     -1375.28469517 eV
  energy  without entropy=    -1375.28469515  energy(sigma->0) =    -1375.28469516

 spin component 1
 k-point     1 :       0.2300    0.2700   -0.2500
  band No.  band energies     occupation
    373       1.1496      1.00000
    374       1.1785      1.00000
    375       1.2385      1.00000
    376       1.2453      1.00000
    377       1.2536      1.00000
    378       1.3662      1.00000
    379       3.3646      0.00000
    380       3.5215      0.00000
    381       3.6493      0.00000
    382       3.7256      0.00000
    383       3.7471      0.00000
    384       3.7767      0.00000
 spin component 2
 k-point     1 :       0.2300    0.2700   -0.2500
  band No.  band energies     occupation
    372       1.1393      1.00000
    373       1.1724      1.00000
    374       1.2215      1.00000
    375       1.2650      1.00000
    376       1.2751      1.00000
    377       1.2938      1.00000
    378       1.4394      0.00000
    379       3.3691      0.00000
    380       3.5263      0.00000
    381       3.6535      0.00000
    382       3.7316      0.00000
    383       3.7525      0.00000
```

This single point took 5 min of wall time on 16 CPU cores. Its potentials at the atoms were these, and are compared with those of the old charge's relaxed cell. Its atoms are S 1 to 72, K 73 to 80, As 81 to 104, Rb 105 to 112, Ag 113 to 117 and Hg 118 to 120.

```
       1 -92.5956       2 -91.9765       3 -93.5234       4 -93.3411       5 -92.1352
       6 -92.2057       7 -93.1819       8 -93.3937       9 -93.2063      10 -93.3088
      11 -93.3804      12 -93.3312      13 -91.9825      14 -91.7913      15 -93.1978
      16 -93.6143      17 -92.6273      18 -91.9217      19 -93.3096      20 -93.3083
      21 -93.3646      22 -92.3846      23 -93.3016      24 -92.3282      25 -91.8904
      26 -91.7545      27 -93.3372      28 -93.2284      29 -91.8047      30 -92.0526
      31 -93.2697      32 -93.1320      33 -93.2886      34 -93.2979      35 -93.2321
      36 -93.2238      37 -92.6129      38 -91.9685      39 -93.5312      40 -93.3471
      41 -92.1400      42 -92.2042      43 -93.2281      44 -93.4023      45 -93.2099
      46 -93.3149      47 -93.3766      48 -93.3363      49 -92.5515      50 -91.7978
      51 -93.3800      52 -93.6195      53 -92.6609      54 -92.0176      55 -93.2717
      56 -93.3132      57 -93.3619      58 -92.5884      59 -93.3848      60 -92.3141
      61 -91.8892      62 -91.7972      63 -93.3395      64 -93.3969      65 -91.8354
      66 -92.2164      67 -93.3150      68 -93.1472      69 -93.3653      70 -93.3197
      71 -93.2326      72 -93.2231      73 -14.8360      74 -14.8070      75 -14.6047
      76 -14.7823      77 -14.8661      78 -14.8739      79 -14.5990      80 -14.7961
      81 -57.9535      82 -58.1375      83 -58.1370      84 -58.4098      85 -58.0385
      86 -57.9768      87 -58.2473      88 -57.9687      89 -58.0504      90 -57.9573
      91 -57.8635      92 -58.1175      93 -57.9556      94 -58.1323      95 -58.1488
      96 -58.4116      97 -58.0398      98 -57.9637      99 -58.1767     100 -58.2103
     101 -58.1071     102 -58.0153     103 -57.8623     104 -58.1203     105 -15.5282
     106 -15.2734     107 -15.4714     108 -15.3532     109 -15.5390     110 -15.3093
     111 -15.4661     112 -15.3745     113 -81.7033     114 -80.9571     115 -81.0209
     116 -81.7343     117 -80.9724     118 -46.7570     119 -46.5811     120 -46.7855
```

Here p = 0.418, and C = 0.072 V with a scatter of 0.082 V, so the correction is 0.137 − 0.2764 × (−0.582)² + 0.2764 × (0.418)² − (0.418)(0.072) − (+1)(−0.024) = +0.085 eV. Charge 0 then relaxes by (−1375.2847 + (0.085)) − (−1375.4174 + (0.000)) = 0.22 eV. At these atoms the hole is spread widely enough to count as a band's, so the defect's own relaxation energy may be larger than this.

At charge −1, with the atoms of charge 0, VASP ended with these iterations and levels, in eV.

```
       N       E                     dE             d eps       ncg     rms          rms(c)
...
DAV:   2    -0.137356928966E+04    0.83657E-01   -0.15780E+00   832   0.379E+00    0.499E+00
DAV:   3    -0.137356841270E+04    0.87696E-03   -0.46464E-01   928   0.108E+00    0.246E+00
DAV:   4    -0.137357825396E+04   -0.98413E-02   -0.12112E-01   840   0.902E-01    0.801E-01
DAV:   5    -0.137357774736E+04    0.50660E-03   -0.18013E-02   816   0.410E-01    0.499E-01
DAV:   6    -0.137357772326E+04    0.24105E-04   -0.32481E-03   888   0.791E-02    0.310E-01
DAV:   7    -0.137357794195E+04   -0.21869E-03   -0.12910E-03   656   0.101E-01
   1 F= -.13735779E+04 E0= -.13735779E+04  d E =-.887855E-21

  free  energy   TOTEN  =     -1373.57794195 eV
  energy  without entropy=    -1373.57794195  energy(sigma->0) =    -1373.57794195

 k-point     1 :       0.2300    0.2700   -0.2500
  band No.  band energies     occupation
    373       1.2842      2.00000
    374       1.3326      2.00000
    375       1.3642      2.00000
    376       1.3967      2.00000
    377       1.4339      2.00000
    378       2.0029      2.00000
    379       3.2758      0.00000
    380       3.4595      0.00000
    381       3.5651      0.00000
    382       3.6583      0.00000
    383       3.7026      0.00000
    384       3.7681      0.00000
```

This single point took 3 min of wall time on 16 CPU cores. Its potentials at the atoms were these, and are compared with those of the old charge's relaxed cell. Its atoms are S 1 to 72, K 73 to 80, As 81 to 104, Rb 105 to 112, Ag 113 to 117 and Hg 118 to 120.

```
       1 -92.6826       2 -91.9975       3 -93.6591       4 -93.4495       5 -91.9000
       6 -92.0966       7 -92.9502       8 -93.2032       9 -93.2936      10 -93.1111
      11 -93.5318      12 -93.0458      13 -91.7582      14 -91.9420      15 -93.1933
      16 -93.7485      17 -92.5228      18 -91.5989      19 -93.0724      20 -93.0397
      21 -93.5172      22 -92.0199      23 -93.3644      24 -92.2367      25 -91.9976
      26 -91.8270      27 -93.4734      28 -93.1984      29 -91.7515      30 -91.5422
      31 -93.1270      32 -93.0369      33 -93.3378      34 -92.9930      35 -93.3571
      36 -92.9663      37 -92.7102      38 -92.0450      39 -93.6832      40 -93.4795
      41 -91.9703      42 -92.1319      43 -93.1477      44 -93.2922      45 -93.3267
      46 -93.2013      47 -93.5349      48 -93.2101      49 -92.6431      50 -91.9347
      51 -93.5200      52 -93.7670      53 -92.6337      54 -91.8675      55 -93.1591
      56 -93.1802      57 -93.5224      58 -92.3892      59 -93.5349      60 -92.2917
      61 -92.0102      62 -91.9452      63 -93.4615      64 -93.5401      65 -91.7791
      66 -92.2504      67 -93.1461      68 -93.0550      69 -93.5145      70 -93.1916
      71 -93.3309      72 -93.0777      73 -14.9255      74 -14.7735      75 -14.6217
      76 -14.8757      77 -14.9770      78 -14.7646      79 -14.6196      80 -14.9020
      81 -58.0388      82 -57.9800      83 -57.9327      84 -58.5341      85 -58.2009
      86 -57.7981      87 -57.9337      88 -57.8951      89 -58.1125      90 -57.6421
      91 -57.7711      92 -58.2360      93 -58.0758      94 -58.0398      95 -58.0038
      96 -58.5410      97 -58.1947      98 -57.7802      99 -58.0722     100 -58.3414
     101 -58.2570     102 -57.9559     103 -57.8114     104 -58.2557     105 -15.6246
     106 -15.2877     107 -15.5666     108 -15.3897     109 -15.6144     110 -15.3347
     111 -15.6256     112 -15.5078     113 -81.7108     114 -80.8503     115 -80.6861
     116 -81.7362     117 -80.8973     118 -46.6518     119 -46.5654     120 -46.7519
```

Here p = 0.000, and C = −0.034 V with a scatter of 0.057 V, so the correction is 0.000 − 0.2764 × (0.000)² + 0.2764 × (−1.000)² − (−1.000)(−0.034) − (−1)(0.000) = +0.242 eV. Charge −1 then relaxes by (−1373.5779 + (0.242)) − (−1373.7957 + (0.137)) = 0.32 eV.

The level is the difference of the two formation energies, 1.24 − (0.59) = 0.66 eV above the valence band. A carrier spread out at the other charge's atoms, so the marked energies may be only bounds, with no band shape.

| The carrier comes from or goes to the | Zero-phonon line (eV) | Absorption (eV) | Emission (eV) | Width at 300 K (eV) |
|---|---|---|---|---|
| conduction band | 2.36 − 0.66 = 1.70 | 1.70 + 0.22 = 1.92 ± 0.05 or more | 1.70 − 0.32 = 1.38 ± 0.06 |  |
| valence band | 0.66 | 0.66 + 0.32 = 0.98 ± 0.06 | 0.66 − 0.22 = 0.44 ± 0.05 or less |  |

## Limits

Only two points fix each parabola, so a large change of structure is described roughly. No transition's strength was calculated, nor the rate at which it would pass without light, so these are where bands would lie and not how bright they would be. An absorption above the gap would be hidden by the crystal's own. The error bars leave out the cell's size and the functional. The Ag interstitial (+1/0) and Ag interstitial (0/−1) are left out, as the orbital that would be filled or emptied is centred far from the defect.
